# A pull to the peak of the stress for S1: Ce3Sc5Al8O24

Its self-consistent runs, the preliminary ones and those for corrections included. Energies and band edges depend on the program, functional, cutoff and k-points. A gap that is reported also takes in k-points off these meshes
| Program | Functional | Cutoff (eV) | Cell | Å³/atom | k-points | Energy (eV) | Band edges on its mesh (eV) | Pressure (GPa) | Largest force (eV/Å) |
| --- | --- | --- | --- | --- | --- | --- | --- | --- | --- |
| Our DFT code | r2scan+rvv10 (spin) | 500 | Ce3Sc5Al8O24 | 11.964 | 13 | −48500.73943 | 10.6447 11.5433 | 0.004 | 0.1781 |
| Our DFT code | r2scan+rvv10 (spin) | 500 | Ce3Sc5Al8O24 | 11.967 | 26 | −48500.74395 | 10.6531 11.5608 | −0.010 | 0.0098 |
| Our DFT code | r2scan+rvv10 (spin) | 500 | Ce3Sc5Al8O24 | 11.967 | 52 | −48500.74396 | 10.6531 11.5583 | −0.010 | 0.0098 |
| Our DFT code | r2scan+rvv10 (spin) | 500 | Ce3Sc5Al8O24 | 11.967 | 50 | −48500.74381 | 10.6530 11.5610 | −0.010 | 0.0097 |
| Our DFT code | r2scan+rvv10 (spin) | 500 | Ce3Sc5Al8O24 | 12.019 | 38 | −48500.71452 | 10.5786 11.4906 | −0.502 | 0.0007 |
| Our DFT code | r2scan+rvv10 (spin) | 500 | Ce3Sc5Al8O24 | 12.140 | 38 | −48500.68206 | 10.4090 11.3312 | −1.869 | 0.0013 |
| Our DFT code | r2scan+rvv10 (spin) | 500 | Ce3Sc5Al8O24 | 12.140 | 38 | −48500.68284 | 10.3952 11.3169 | −1.881 | 0.0015 |
| Our DFT code | r2scan+rvv10 (spin) | 500 | Ce3Sc5Al8O24 | 12.019 | 38 | −48500.69271 | 10.5927 11.4967 | −0.597 | 0.0008 |
| Our DFT code | r2scan+rvv10 (spin) | 500 | Ce3Sc5Al8O24 | 12.019 | 38 | −48500.69960 | 10.5772 11.4890 | −0.422 | 0.0008 |
| Our DFT code | r2scan+rvv10 (spin) | 500 | Ce3Sc5Al8O24 | 12.019 | 38 | −48500.69884 | 10.5768 11.4848 | −0.359 | 0.0005 |
| Our DFT code | r2scan+rvv10 (spin) | 500 | Ce3Sc5Al8O24 | 12.031 | 38 | −48500.71496 | 10.5606 11.4723 | −0.638 | 0.0008 |
| Our DFT code | r2scan+rvv10 (spin) | 500 | Ce3Sc5Al8O24 | 12.217 | 38 | −48500.31874 | 10.2964 11.2179 | −2.090 | 0.0018 |
| Our DFT code | r2scan+rvv10 (spin) | 500 | Ce3Sc5Al8O24 | 12.238 | 38 | −48500.31978 | 10.2654 11.1875 | −2.292 | 0.0013 |
| Our DFT code | r2scan+rvv10 (spin) | 500 | Ce3Sc5Al8O24 | 12.503 | 38 | −48499.18710 | 9.9069 10.8312 | −3.780 | 0.0021 |
| Our DFT code | r2scan+rvv10 (spin) | 500 | Ce3Sc5Al8O24 | 12.531 | 38 | −48499.18933 | 9.8666 10.7946 | −4.046 | 0.0077 |
| Our DFT code | r2scan+rvv10 (spin) | 500 | Ce3Sc5Al8O24 | 12.812 | 38 | −48497.67524 | 9.5875 10.4938 | −3.688 | 0.0018 |
| Our DFT code | r2scan+rvv10 (spin) | 500 | Ce3Sc5Al8O24 | 12.892 | 38 | −48497.70003 | 9.4967 10.4032 | −4.011 | 0.0023 |
| Our DFT code | r2scan+rvv10 (spin) | 500 | Ce3Sc5Al8O24 | 12.921 | 38 | −48497.70378 | 9.4678 10.3679 | −4.063 | 0.0080 |
| Our DFT code | r2scan+rvv10 (spin) | 500 | Ce3Sc5Al8O24 | 13.303 | 38 | −48496.47906 | 9.1573 10.0103 | −3.050 | 0.0126 |
| Our DFT code | r2scan+rvv10 (spin) | 500 | Ce3Sc5Al8O24 | 13.379 | 38 | −48496.52002 | 9.0855 9.9258 | −3.110 | 0.0048 |
| Our DFT code | r2scan+rvv10 (spin) | 500 | Ce3Sc5Al8O24 | 13.391 | 38 | −48496.52480 | 9.0742 9.9152 | −3.038 | 0.0108 |
| Our DFT code | r2scan+rvv10 (spin) | 500 | Ce3Sc5Al8O24 | 12.727 | 38 | −48498.44558 | 9.6344 10.5576 | −4.592 | 0.0064 |
| Our DFT code | r2scan+rvv10 (spin) | 500 | Ce3Sc5Al8O24 | 12.703 | 38 | −48498.44718 | 9.6634 10.5885 | −4.464 | 0.0031 |
| Our DFT code | r2scan+rvv10 (spin) | 500 | Ce3Sc5Al8O24 | 13.113 | 38 | −48497.05350 | 9.3122 10.1831 | −3.411 | 0.0031 |
| Our DFT code | r2scan+rvv10 (spin) | 500 | Ce3Sc5Al8O24 | 13.160 | 38 | −48497.06667 | 9.2671 10.1312 | −3.444 | 0.0066 |
| Our DFT code | r2scan+rvv10 (spin) | 500 | Ce3Sc5Al8O24 | 12.617 | 38 | −48498.82649 | 9.7639 10.6884 | −4.344 | 0.0081 |
| Our DFT code | r2scan+rvv10 (spin) | 500 | Ce3Sc5Al8O24 | 12.812 | 38 | −48498.06611 | 9.5580 10.4747 | −4.386 | 0.0038 |
